# Excerpts of the magnetic runs: Ba5MgZnFeAgBr18 (part 1 of 4)

The nominal charges in Ba5MgZnFeAgBr18 are Ba +2, Mg +2, Zn +2, Fe +2, Ag +2 and Br -1.

Starting structure, polymorph F2-5 (state S25), as r²SCAN+rVV10 relaxed it
atoms  volume (Å³ an atom)
54     31.323

Our DFT code, linear response in r²SCAN+U, polymorph F2-5, in a first state, with U in = Ag 4.0 eV, Fe 4.0 eV, cell repeated 1×1×1
Crystal: 54 atoms, lattice volume = 1691.463 Å³
Fe (atom 2 and its equivalents): n₀ = 5.9480, χ₀ = -0.3245 eV⁻¹, χ = -0.1384 eV⁻¹, U = 4.135 eV
Fe (atom 3 and its equivalents): n₀ = 5.9396, χ₀ = -0.3187 eV⁻¹, χ = -0.1375 eV⁻¹, U = 4.136 eV
Ag (atom 42 and its equivalents): n₀ = 9.9718, χ₀ = -0.0048 eV⁻¹, χ = -0.0044 eV⁻¹, U = 18.840 eV
Ag (atom 43 and its equivalents): n₀ = 9.9654, χ₀ = -0.0069 eV⁻¹, χ = -0.0061 eV⁻¹, U = 18.179 eV

Mean energy of the shell's filled levels (eV), polymorph F2-5, and the U at which r²SCAN+U meets HSE06: U in + (HSE06 − at U in) / (at U in + 1 − at U in)
element  measured from                       HSE06   at U in  at U in + 1  U (eV)
Ag       the mean of the filled Br p levels  -0.393  -1.65    -2.123       1.34

Our DFT code, linear response in r²SCAN+U, polymorph F2-5, in the lowest state of the search below, with U in = Ag 1.34 eV, Fe 4.14 eV, cell repeated 1×1×1
Crystal: 54 atoms, lattice volume = 1691.463 Å³
Fe (atom 2 and its equivalents): n₀ = 5.9472, χ₀ = -0.3250 eV⁻¹, χ = -0.1382 eV⁻¹, U = 4.140 eV
Fe (atom 3 and its equivalents): n₀ = 5.9363, χ₀ = -0.3162 eV⁻¹, χ = -0.1370 eV⁻¹, U = 4.136 eV
Ag (atom 42 and its equivalents): n₀ = 9.9648, χ₀ = -0.0071 eV⁻¹, χ = -0.0064 eV⁻¹, U = 15.363 eV
Ag (atom 43 and its equivalents): n₀ = 9.9545, χ₀ = -0.0128 eV⁻¹, χ = -0.0109 eV⁻¹, U = 12.811 eV

Mean energy of the shell's filled levels (eV), polymorph F2-5, and the U at which r²SCAN+U meets HSE06: U in + (HSE06 − at U in) / (at U in + 1 − at U in)
element  measured from                       HSE06   at U in  at U in + 1  U (eV)
Ag       the mean of the filled Br p levels  -0.393  -0.412   -0.873       1.3

U by element, polymorph F2-5. The U used comes from the state before the last search, as the mean over that element's sites, and the last column is how far it moves when recalculated in that search's lowest state
element  U used (eV)  from              change (eV)
Ag       1.34         matched to HSE06  -0.04
Fe       4.14         linear response   0.0

Occupation-matrix control in r²SCAN+U, polymorph F2-5, Fe with 6 electrons: 9 of 9 starts converged (the shell has 5 high-spin fillings), and the lowest 9 are listed
start                         above lowest (eV an ion)  gap (eV)  moments (μB)
↑ z2 xz yz x2-y2 xy, ↓ z2     0.0000                    1.28      Fe +4.00,+4.00 Br |m| 0.00 to 0.12 Ag +0.00,+0.01
↑ z2 xz yz x2-y2 xy, ↓ x2-y2  0.0000                    1.28      Fe +4.00,+4.01 Br |m| 0.00 to 0.12 Ag +0.00,+0.01
↑ z2 xz yz x2-y2 xy, ↓ yz     0.2295                    0.07      Fe +3.99,+3.46 Br |m| 0.00 to 0.12 Ag -0.00,-0.05
↑ z2 xz yz x2-y2 xy, ↓ xy     0.4474                    0.01      Fe +3.44,+3.48 Br |m| 0.00 to 0.11 Ag -0.01,-0.11
↑ z2 xz yz x2-y2 xy, ↓ xz     0.4919                    0.05      Fe +3.49,+3.46 Br |m| 0.00 to 0.12 Ag -0.01,-0.11
↑ z2 yz xy, ↓ z2 yz xy        1.5406                    0.18      Fe +1.68,+0.44 Br |m| 0.00 to 0.12 Ag -0.00,-0.04
↑ xz yz xy, ↓ xz yz xy        1.6030                    0.17      Fe +0.37,+0.45 Br |m| 0.00 to 0.12 Ag +0.00,+0.07
↑ z2 xz yz xy, ↓ xz xy        1.9041                    0.19      Fe +1.86,+1.82 Br |m| 0.00 to 0.13 Ag -0.00,-0.08
↑ z2 xz yz xy, ↓ yz xy        1.9064                    0.02      Fe +2.01,+1.77 Br |m| 0.00 to 0.12 Ag -0.00,-0.05

Occupation-matrix control in r²SCAN+U, polymorph F2-5, Ag with 10 electrons: 1 of 1 starts converged (the shell has 1 high-spin filling), and the lowest 1 are listed
start                                     above lowest (eV an ion)  gap (eV)  moments (μB)
↑ z2 xz yz x2-y2 xy, ↓ z2 xz yz x2-y2 xy  0.0000                    1.28      Fe +4.00,+4.00 Br |m| 0.00 to 0.12 Ag +0.00,+0.01

U-ramping in r²SCAN+U, polymorph F2-5
share of U  E (eV)         gap (eV)
0           -194969.36893  0.723
0.1         -194969.02926  0.815
0.2         -194968.69624  0.915
0.4         -194968.05043  1.143
0.6         -194967.43144  1.248
0.8         -194966.83826  1.255
1           -194966.26921  1.281

The routes to the ground state at that U, polymorph F2-5. Each is named for its start, which the run is free to leave. The fillings tried have the nominal charge's count of electrons, or one within an electron of it. Where none of them beat the state that the search began with, an element's lowest filling is that state's
route                          E (eV)         gap (eV)  moments (μB)
lowest of all                  -194966.26921  1.282     Fe +4.00,+4.00 Br |m| 0.00 to 0.12 Ag +0.00,+0.01
each element's lowest filling  -194966.26921  1.282     Fe +4.00,+4.00 Br |m| 0.00 to 0.12 Ag +0.00,+0.01
Our code's search              -194966.26921  1.282     Fe +4.00,+4.00 Br |m| 0.00 to 0.12 Ag +0.00,+0.01
U-ramping                      -194966.26921  1.281     Fe +4.00,+4.00 Br |m| 0.00 to 0.12 Ag +0.00,+0.01

Unlike fillings after relaxation of the cell and atoms in r²SCAN+U+D4, polymorph F2-5. The spin orders are calculated on filling 1
state                      atoms  volume (Å³ an atom)  space group  E (eV)         gap (eV)  moments (μB)
filling 1                  54     31.847               P1           -194971.37627  1.239     Fe +4.02,+4.02 Br |m| 0.00 to 0.12 Ag +0.00,+0.01
filling 2 (stopped short)  54     31.838               P1           -194971.03727  0.021     Fe +4.01,+3.59 Br |m| 0.00 to 0.12 Ag -0.00,-0.10

The primitive cell to which the supercells and wavevectors below refer, and its spins, polymorph F2-5
a =  12.6150  -0.0170   0.0139  (Å; length 12.615)
b =  -6.2406  11.7505  -0.0201  (Å; length 13.305)
c =  -5.8220  -3.1929  11.6072  (Å; length 13.372)
element  fractional position   moment (μB)
Fe       0.3194 0.3248 0.0110  +4.02
Fe       0.3456 0.8661 0.5198  +4.02


The order that is called the lowest from here on, polymorph F2-5
uudd in 200/010/001


Our DFT code, HSE06, polymorph F2-5, the lowest order, run in supercell 200/010/001
Crystal: 108 atoms, lattice volume = 3439.482 Å³
Magnetization: 0.0000 μB (466.0000 up, 466.0000 down)
Absolute magnetization: 20.3813 μB (∫|ρ↑−ρ↓|, with the PAW one-centre terms)
E sigma→0 (E₀):  -389059.421722 eV

Our DFT code, HSE06, polymorph F2-5, a rival (ud in 100/010/001), run in supercell 200/010/001
Crystal: 108 atoms, lattice volume = 3439.482 Å³
Magnetization: 0.0000 μB (466.0000 up, 466.0000 down)
Absolute magnetization: 20.3324 μB (∫|ρ↑−ρ↓|, with the PAW one-centre terms)
E sigma→0 (E₀):  -389059.423040 eV


No Monte Carlo for polymorph F2-5, as the fit doesn't determine the couplings: it misses an order that is left out by over two fifths of the rms energy
range of the orders' energies, a spin, over k_B (K): 2.73

The lowest order after its own relaxation in r²SCAN+U+D4, polymorph F2-5. A supercell has its own k-mesh, so this energy doesn't compare with the primitive cell's
state         atoms  volume (Å³ an atom)  space group  E (eV)         gap (eV)  moments (μB)
lowest order  108    31.847               P1           -389942.70029  1.264     Fe +4.02,+4.02,-4.02,-4.02 Br |m| 0.00 to 0.12 Ag +0.00,+0.01,-0.00,-0.01



Our DFT code, the lowest of the runs with spin–orbit coupling, polymorph F2-5. Fully relativistic potentials give this energy a zero of its own.
  R²SCAN+U gives a shell that isn't half full too little orbital moment, in an f shell by several times, so its orbital and total
  moments here are unreliable
Magnetization: |M| = 0.0000 μB,  M = (+0.0000, -0.0000, -0.0000) μB
E sigma→0 (E₀):  -389372.329254 eV
--- Hubbard shell moments (per corrected site; Tr N in electrons; μ in μ_B) ---
  shell 0 (Fe): Tr N=5.9413  μ_S=(+4.0340, -0.0000, +0.0001)  μ_L=(+0.0687, -0.0025, +0.0057)  μ=(+4.1027, -0.0025, +0.0058)
  shell 1 (Fe): Tr N=5.9336  μ_S=(+4.0409, +0.0000, -0.0001)  μ_L=(+0.0686, -0.0015, -0.0048)  μ=(+4.1096, -0.0015, -0.0049)
  shell 2 (Ag): Tr N=9.9668  μ_S=(+0.0002, +0.0000, -0.0000)  μ_L=(-0.0000, +0.0000, +0.0000)  μ=(+0.0002, +0.0000, -0.0000)
  shell 3 (Ag): Tr N=9.9573  μ_S=(+0.0066, -0.0003, -0.0001)  μ_L=(+0.0007, -0.0001, -0.0004)  μ=(+0.0073, -0.0004, -0.0005)
  shell 4 (Fe): Tr N=5.9413  μ_S=(-4.0340, +0.0000, -0.0001)  μ_L=(-0.0687, +0.0025, -0.0057)  μ=(-4.1027, +0.0025, -0.0058)
  (the other shells' lines are left out)

Our DFT code, high-frequency dielectric tensor by linear response in HSE06, polymorph F2-5, and the hybrid's share of exact exchange
  3.548    0.074    0.001
  0.074    3.566   -0.001
  0.001   -0.001    3.528
3 / trace = 3 / 10.641 = 0.282
Our DFT code warned that the k-mesh looks too coarse for this response.

On the structure relaxed in r2SCAN+EpsX+D4, polymorph F2-5 (108 atoms, P1, 31.469 Å³ an atom). The gaps are between the points of a coarse k-mesh, and so are upper limits
method and order                E (eV)         gap (eV)  net moment (μB)  moments (μB)
r2SCAN+EpsX+D4, lowest order    -389902.71807  3.564     0.0              Fe +4.14,+4.14,-4.14,-4.14 Br |m| 0.00 to 0.12 Ag +0.00,+0.00,-0.00,-0.00
r2SCAN+EpsX+D4, parallel spins  -389902.71773  3.559     20.0             Fe +4.14,+4.14,+4.14,+4.14 Br |m| 0.00 to 0.12 Ag +0.00,+0.00,+0.00,+0.00
HSE06+D4, lowest order          -389085.53266  2.09      0.0              Fe +4.03,+4.03,-4.03,-4.03 Br |m| 0.00 to 0.13 Ag +0.00,+0.01,-0.00,-0.01

The lowest order's own cell after that relaxation, and its moments over 0.3 μB, polymorph F2-5
a =  -6.2139  11.7022  -0.0155  (Å; length 13.250)
b =  -5.8037  -3.1789  11.5541  (Å; length 13.315)
c =  13.1239   8.4999  11.5646  (Å; length 19.448)
element  fractional position   moment (μB)
Fe       0.1644 0.8515 0.1598  +4.14
Fe       0.6926 0.3460 0.1727  +4.14
Fe       0.6644 0.3515 0.6598  -4.14
Fe       0.1926 0.8460 0.6727  -4.14

Starting structure, polymorph F2 (state F2-1), as r²SCAN+rVV10 relaxed it
atoms  volume (Å³ an atom)
54     31.494

Our DFT code, linear response in r²SCAN+U, polymorph F2, in a first state, with U in = Ag 4.0 eV, Fe 4.0 eV, cell repeated 1×1×1
Crystal: 54 atoms, lattice volume = 1700.700 Å³
Fe (atom 2 and its equivalents): n₀ = 5.9483, χ₀ = -0.3327 eV⁻¹, χ = -0.1402 eV⁻¹, U = 4.126 eV
Fe (atom 3 and its equivalents): n₀ = 5.9478, χ₀ = -0.3376 eV⁻¹, χ = -0.1410 eV⁻¹, U = 4.126 eV
Ag (atom 42 and its equivalents): n₀ = 9.9676, χ₀ = -0.0062 eV⁻¹, χ = -0.0057 eV⁻¹, U = 14.853 eV
Ag (atom 43 and its equivalents): n₀ = 9.9624, χ₀ = -0.0075 eV⁻¹, χ = -0.0066 eV⁻¹, U = 17.263 eV

Mean energy of the shell's filled levels (eV), polymorph F2, and the U at which r²SCAN+U meets HSE06: U in + (HSE06 − at U in) / (at U in + 1 − at U in)
element  measured from                       HSE06   at U in  at U in + 1  U (eV)
Ag       the mean of the filled Br p levels  -0.586  -1.838   -2.308       1.34

Our DFT code, linear response in r²SCAN+U, polymorph F2, in the lowest state of the search below, with U in = Ag 1.34 eV, Fe 4.13 eV, cell repeated 1×1×1
Crystal: 54 atoms, lattice volume = 1700.700 Å³
Fe (atom 2 and its equivalents): n₀ = 5.9445, χ₀ = -0.3293 eV⁻¹, χ = -0.1397 eV⁻¹, U = 4.121 eV
Fe (atom 3 and its equivalents): n₀ = 5.9469, χ₀ = -0.3449 eV⁻¹, χ = -0.1409 eV⁻¹, U = 4.181 eV
Ag (atom 42 and its equivalents): n₀ = 9.9582, χ₀ = -0.0103 eV⁻¹, χ = -0.0092 eV⁻¹, U = 11.421 eV
Ag (atom 43 and its equivalents): n₀ = 9.9512, χ₀ = -0.0129 eV⁻¹, χ = -0.0110 eV⁻¹, U = 12.850 eV

Mean energy of the shell's filled levels (eV), polymorph F2, and the U at which r²SCAN+U meets HSE06: U in + (HSE06 − at U in) / (at U in + 1 − at U in)
element  measured from                       HSE06   at U in  at U in + 1  U (eV)
Ag       the mean of the filled Br p levels  -0.586  -0.605   -1.065       1.3

U by element, polymorph F2. The U used comes from the state before the last search, as the mean over that element's sites, and the last column is how far it moves when recalculated in that search's lowest state
element  U used (eV)  from              change (eV)
Ag       1.34         matched to HSE06  -0.04
Fe       4.13         linear response   0.02

Occupation-matrix control in r²SCAN+U, polymorph F2, Fe with 6 electrons: 9 of 9 starts converged (the shell has 5 high-spin fillings), and the lowest 9 are listed
start                         above lowest (eV an ion)  gap (eV)  moments (μB)
↑ z2 xz yz x2-y2 xy, ↓ x2-y2  0.0000                    1.39      Fe +3.99,+3.98 Br |m| 0.00 to 0.12 Ag +0.01,+0.01
↑ z2 xz yz x2-y2 xy, ↓ z2     0.0000                    1.39      Fe +3.99,+3.98 Br |m| 0.00 to 0.12 Ag +0.01,+0.01
↑ z2 xz yz xy, ↓ xz yz        0.1881                    0.09      Fe +3.98,+3.41 Br |m| 0.00 to 0.12 Ag -0.02,-0.03
↑ z2 xz yz x2-y2 xy, ↓ yz     0.2193                    0.06      Fe +3.98,+3.42 Br |m| 0.00 to 0.12 Ag -0.02,-0.03
↑ z2 xz yz x2-y2 xy, ↓ xy     0.2442                    0.11      Fe +3.38,+3.98 Br |m| 0.00 to 0.12 Ag +0.00,+0.00
↑ z2 xz yz x2-y2 xy, ↓ xz     0.4709                    0.03      Fe +3.45,+3.41 Ag -0.02,-0.05
↑ xz yz x2-y2 xy, ↓ xz yz     0.9564                    0.07      Fe +1.62,+3.42 Br |m| 0.00 to 0.12 Ag -0.02,-0.04
↑ xz yz x2-y2, ↓ xz yz x2-y2  1.5355                    0.23      Fe +1.62,+1.63 Br |m| 0.00 to 0.11 Ag -0.02,-0.02
↑ xz yz xy, ↓ xz yz xy        1.6541                    0.14      Fe +0.46,+0.28 Ag +0.02,+0.05

Occupation-matrix control in r²SCAN+U, polymorph F2, Ag with 10 electrons: 1 of 1 starts converged (the shell has 1 high-spin filling), and the lowest 1 are listed
start                                     above lowest (eV an ion)  gap (eV)  moments (μB)
↑ z2 xz yz x2-y2 xy, ↓ z2 xz yz x2-y2 xy  0.0000                    1.39      Fe +3.99,+3.98 Br |m| 0.00 to 0.12 Ag +0.01,+0.01

U-ramping in r²SCAN+U, polymorph F2
share of U  E (eV)         gap (eV)
0           -194969.53148  0.977
0.1         -194969.18119  1.048
0.2         -194968.83689  1.1
0.4         -194968.16679  1.206
0.6         -194967.52223  1.286
0.8         -194966.90415  1.358
1           -194966.31357  1.389

The routes to the ground state at that U, polymorph F2. Each is named for its start, which the run is free to leave. The fillings tried have the nominal charge's count of electrons, or one within an electron of it. Where none of them beat the state that the search began with, an element's lowest filling is that state's
route                          E (eV)         gap (eV)  moments (μB)
lowest of all                  -194966.31714  1.405     Fe +3.98,-3.98 Br |m| 0.00 to 0.12 Ag -0.01,-0.01
each element's lowest filling  -194966.31358  1.385     Fe +3.99,+3.98 Br |m| 0.00 to 0.12 Ag +0.01,+0.01
Our code's search              -194966.31714  1.405     Fe +3.98,-3.98 Br |m| 0.00 to 0.12 Ag -0.01,-0.01
U-ramping                      -194966.31357  1.389     Fe +3.99,+3.98 Br |m| 0.00 to 0.12 Ag +0.01,+0.01

Unlike fillings after relaxation of the cell and atoms in r²SCAN+U+D4, polymorph F2. The spin orders are calculated on filling 1
state      atoms  volume (Å³ an atom)  space group  E (eV)         gap (eV)  moments (μB)
filling 1  54     32.036               P1           -194971.39702  1.303     Fe +4.02,+4.00 Br |m| 0.00 to 0.12 Ag +0.01,+0.01
filling 2  54     31.857               P1           -194971.24921  0.161     Fe +4.03,+3.64 Br |m| 0.00 to 0.13 Ag -0.00,-0.22
filling 3  54     31.768               P1           -194969.84678  0.191     Fe +1.50,+3.64 Br |m| 0.00 to 0.12 Ag -0.00,-0.21

The same in HSE06+D4, polymorph F2
state      E (eV)         gap (eV)  moments (μB)
filling 1  -194542.74954  2.074     Fe +4.03,+4.00 Br |m| 0.00 to 0.14 Ag +0.00,+0.01
filling 2  -194542.00106  0.347     Fe +4.04,+3.60 Br |m| 0.00 to 0.15 Ag +0.00,-0.27
filling 3  -194540.57083  0.354     Fe +1.25,+3.60 Br |m| 0.00 to 0.15 Ag +0.00,-0.27

The primitive cell to which the supercells and wavevectors below refer, and its spins, polymorph F2
a =  12.6595   0.0104   0.0146  (Å; length 12.659)
b =  -6.1183  11.7538   0.0060  (Å; length 13.251)
c =  -5.9514  -3.2062  11.6107  (Å; length 13.435)
element  fractional position   moment (μB)
Fe       0.3154 0.3154 0.0056  +4.02
Fe       0.0075 0.8990 0.5701  +4.00

Collinear spin orders in r²SCAN+U, polymorph F2: the lowest 12 of 12, each against parallel spins in its own supercell (rows of the matrix on the primitive cell)
supercell    spins  above parallel (meV a primitive cell)  gap (eV)
100/010/001  ud     -2.946                                 1.31
101/010/002  uudd   -2.928                                 1.32
100/011/002  uddu   -2.886                                 1.33
101/011/002  uudd   -1.980                                 1.32
100/010/002  uddu   -1.915                                 1.32
100/020/001  uddu   -1.912                                 1.32
200/010/001  uudd   -1.895                                 1.33
200/010/001  uddu   -1.101                                 1.33
100/020/001  uudd   -1.070                                 1.31
100/010/002  uudd   -1.054                                 1.31
101/011/002  uddu   -1.041                                 1.31
100/011/002  uudd   -0.089                                 1.32

The order that is called the lowest from here on, polymorph F2
ud in 100/010/001

Heisenberg fit, E = −Σ J s·s′ over pairs of unit spins within 11.55 Å, polymorph F2: 12 orders, rms energy 1.936 meV, rms miss of an order that is left out 0.020 meV
pair   distance (Å)  pairs a cell  J (meV)  error (meV)
Fe–Fe  6.28–6.28     1             -0.508   0.005
Fe–Fe  8.49–8.49     1             -0.938   0.005
Fe–Fe  10.49–10.49   1             -0.023   0.005
Fe–Fe  10.84–10.84   1             -0.018   0.005

Our DFT code, HSE06, polymorph F2, the lowest order, run in supercell 101/010/002
Crystal: 108 atoms, lattice volume = 3459.873 Å³
Magnetization: 0.0000 μB (466.0000 up, 466.0000 down)
Absolute magnetization: 20.3044 μB (∫|ρ↑−ρ↓|, with the PAW one-centre terms)
E sigma→0 (E₀):  -389059.706387 eV

Our DFT code, HSE06, polymorph F2, a rival (uudd in 101/010/002), run in supercell 101/010/002
Crystal: 108 atoms, lattice volume = 3459.873 Å³
Magnetization: 0.0000 μB (466.0000 up, 466.0000 down)
Absolute magnetization: 20.3087 μB (∫|ρ↑−ρ↓|, with the PAW one-centre terms)
E sigma→0 (E₀):  -389059.706235 eV

That rival above the lowest order, polymorph F2. It is the closest among the orders that fit one supercell with the lowest, kept their moments before the hybrid and differ from it in the fitted pairs' alignments. The hybrid's difference is rounded to a hundredth of a meV
functional  meV a primitive cell
r²SCAN+U    0.017
HSE06       0.080

Classical Monte Carlo on the fitted couplings, without anisotropy, polymorph F2. The order parameter m is the root of the spins' share in their strongest wavevector, and the other columns are the largest cell's. χ is from the net moment's mean square with nothing subtracted, so in a cell with a net moment it grows with the cell
T (K)  m, 576 spins  m, 1280 spins  m, 4608 spins  C (k_B a spin)  χ (μB/T a spin)  net moment / saturation  wavevector
0.383  0.887         0.879          0.875          0.93            0.518            0.003                    0 0 0
0.508  0.844         0.837          0.829          0.94            0.4              0.003                    0 0 0
0.675  0.792         0.777          0.764          1.01            0.348            0.004                    0 0 0
0.895  0.696         0.668          0.662          1.17            0.283            0.004                    0 0 0
1.19   0.524         0.481          0.431          1.41            0.254            0.004                    0 0 0
1.58   0.281         0.214          0.133          0.93            0.212            0.004                    0 0.083 0.917
2      0.229         0.174          0.100          0.94            0.248            0.005                    0.062 0 0.917
2.59   0.199         0.144          0.083          0.88            0.251            0.006                    0.062 0.917 0

Peaks in that Monte Carlo, polymorph F2
spins  peak of m's variance (K)  maximum of smoothed C (K)  its height (k_B a spin)
576    1.32                      1.28                       1.25
1280   1.2                       1.11                       1.29
4608   1.24                      1.28                       1.34
peak of m's variance for 8 sets of couplings drawn from the fit's errors, each cooled through half as many temperatures, 576 spins (K): 1.16, 1.21, 1.35, 1.33, 1.27, 1.31, 1.35, 1.36
their standard deviation (K): 0.07
m at the lowest temperature (0.115 K), from the smallest cell to the largest: 0.967, 0.965, 0.964
the largest cell's strongest wavevector at the 34 temperatures below the peak: 0 0 0 at 34
its highest m there: 0.964

The lowest order after its own relaxation in r²SCAN+U+D4, polymorph F2
state         atoms  volume (Å³ an atom)  space group  E (eV)         gap (eV)  moments (μB)
lowest order  54     32.036               P1           -194971.39997  1.314     Fe +4.02,-4.00 Br |m| 0.00 to 0.12 Ag -0.00,-0.01



Our DFT code, the lowest of the runs with spin–orbit coupling, polymorph F2. Fully relativistic potentials give this energy a zero of its own.
  R²SCAN+U gives a shell that isn't half full too little orbital moment, in an f shell by several times, so its orbital and total
  moments here are unreliable
Magnetization: |M| = 0.0013 μB,  M = (-0.0001, -0.0009, -0.0009) μB
E sigma→0 (E₀):  -194686.246978 eV
--- Hubbard shell moments (per corrected site; Tr N in electrons; μ in μ_B) ---
  shell 0 (Fe): Tr N=5.9357  μ_S=(-2.4628, +1.9526, -2.5363)  μ_L=(-0.0498, +0.0372, -0.0524)  μ=(-2.5126, +1.9899, -2.5887)
  shell 1 (Fe): Tr N=5.9421  μ_S=(+2.4582, -1.9492, +2.5317)  μ_L=(+0.0479, -0.0421, +0.0524)  μ=(+2.5061, -1.9913, +2.5840)
  shell 2 (Ag): Tr N=9.9598  μ_S=(+0.0023, -0.0019, +0.0022)  μ_L=(+0.0000, +0.0001, +0.0002)  μ=(+0.0023, -0.0018, +0.0024)
  shell 3 (Ag): Tr N=9.9545  μ_S=(+0.0044, -0.0035, +0.0047)  μ_L=(+0.0002, -0.0003, +0.0005)  μ=(+0.0045, -0.0038, +0.0052)



Our DFT code, high-frequency dielectric tensor by linear response in HSE06, polymorph F2, and the hybrid's share of exact exchange
  3.504    0.073    0.014
  0.073    3.521    0.013
  0.014    0.013    3.490
3 / trace = 3 / 10.514 = 0.285
Our DFT code warned that the k-mesh looks too coarse for this response.

On the structure relaxed in r2SCAN+EpsX+D4, polymorph F2 (54 atoms, P1, 31.635 Å³ an atom). The gaps are between the points of a coarse k-mesh, and so are upper limits
method and order                E (eV)         gap (eV)  net moment (μB)  moments (μB)
r2SCAN+EpsX+D4, lowest order    -194951.17556  3.61      0.0              Fe +4.12,-4.10 Br |m| 0.00 to 0.13 Ag -0.00,-0.01
r2SCAN+EpsX+D4, parallel spins  -194951.17304  3.608     10.0             Fe +4.12,+4.10 Br |m| 0.00 to 0.13 Ag +0.00,+0.01
HSE06+D4, lowest order          -194542.83977  2.191     0.0              Fe +4.01,-3.98 Br |m| 0.00 to 0.14 Ag -0.00,-0.01

The lowest order's own cell after that relaxation, and its moments over 0.3 μB, polymorph F2
a =  12.6071   0.0103   0.0085  (Å; length 12.607)
b =  -6.0931  11.7079   0.0096  (Å; length 13.199)
c =  -5.9323  -3.1930  11.5611  (Å; length 13.381)
element  fractional position   moment (μB)
Fe       0.3160 0.3131 0.0057  +4.12
Fe       0.0074 0.8999 0.5720  -4.10

Starting structure, polymorph S147, as r²SCAN+rVV10 relaxed it
atoms  volume (Å³ an atom)
27     31.637

Our DFT code, linear response in r²SCAN+U, polymorph S147, in a first state, with U in = Ag 4.0 eV, Fe 4.0 eV, cell repeated 1×1×1
Crystal: 27 atoms, lattice volume = 854.211 Å³
Fe (atom 1 and its equivalents): n₀ = 5.9614, χ₀ = -0.3499 eV⁻¹, χ = -0.1439 eV⁻¹, U = 4.089 eV
Ag (atom 21 and its equivalents): n₀ = 9.9696, χ₀ = -0.0052 eV⁻¹, χ = -0.0047 eV⁻¹, U = 20.691 eV

Mean energy of the shell's filled levels (eV), polymorph S147, and the U at which r²SCAN+U meets HSE06: U in + (HSE06 − at U in) / (at U in + 1 − at U in)
element  measured from                       HSE06   at U in  at U in + 1  U (eV)
Ag       the mean of the filled Br p levels  -0.165  -1.414   -1.89        1.37

Our DFT code, linear response in r²SCAN+U, polymorph S147, in the lowest state of the search below, with U in = Ag 1.37 eV, Fe 4.09 eV, cell repeated 1×1×1
Crystal: 27 atoms, lattice volume = 854.211 Å³
Fe (atom 1 and its equivalents): n₀ = 5.9591, χ₀ = -0.3500 eV⁻¹, χ = -0.1438 eV⁻¹, U = 4.095 eV
Ag (atom 21 and its equivalents): n₀ = 9.9621, χ₀ = -0.0081 eV⁻¹, χ = -0.0072 eV⁻¹, U = 16.026 eV

Mean energy of the shell's filled levels (eV), polymorph S147, and the U at which r²SCAN+U meets HSE06: U in + (HSE06 − at U in) / (at U in + 1 − at U in)
element  measured from                       HSE06   at U in  at U in + 1  U (eV)
Ag       the mean of the filled Br p levels  -0.165  -0.183   -0.649       1.33

U by element, polymorph S147. The U used comes from the state before the last search, as the mean over that element's sites, and the last column is how far it moves when recalculated in that search's lowest state
element  U used (eV)  from              change (eV)
Ag       1.37         matched to HSE06  -0.04
Fe       4.09         linear response   0.0

Occupation-matrix control in r²SCAN+U, polymorph S147, Fe with 6 electrons: 9 of 9 starts converged (the shell has 5 high-spin fillings), and the lowest 9 are listed
start                         above lowest (eV an ion)  gap (eV)  moments (μB)
↑ z2 xz yz x2-y2 xy, ↓ xz     0.0000                    0.98      Fe +3.96 Br |m| 0.00 to 0.12 Ag +0.00
↑ z2 xz yz x2-y2 xy, ↓ yz     0.0000                    0.97      Fe +3.96 Br |m| 0.00 to 0.12 Ag +0.00
↑ z2 xz yz x2-y2 xy, ↓ x2-y2  0.0000                    0.98      Fe +3.96 Br |m| 0.00 to 0.12 Ag +0.00
↑ z2 xz yz x2-y2 xy, ↓ z2     0.0000                    0.98      Fe +3.96 Br |m| 0.00 to 0.12 Ag +0.00
↑ xz yz x2-y2 xy, ↓ xz xy     0.3122                    0.03      Fe +3.44 Br |m| 0.00 to 0.11 Ag -0.12
↑ z2 xz yz xy, ↓ xz xy        0.3122                    0.03      Fe +3.44 Br |m| 0.00 to 0.11 Ag -0.12
↑ z2 xz yz x2-y2 xy, ↓ xy     0.3123                    0.04      Fe +3.44 Br |m| 0.00 to 0.11 Ag -0.12
↑ xz x2-y2 xy, ↓ xz x2-y2 xy  1.5676                    0.05      Fe +1.65 Ag -0.07
↑ xz yz xy, ↓ xz yz xy        1.5677                    0.05      Fe +1.65 Ag -0.07

Occupation-matrix control in r²SCAN+U, polymorph S147, Ag with 10 electrons: 1 of 1 starts converged (the shell has 1 high-spin filling), and the lowest 1 are listed
start                                     above lowest (eV an ion)  gap (eV)  moments (μB)
↑ z2 xz yz x2-y2 xy, ↓ z2 xz yz x2-y2 xy  0.0000                    0.98      Fe +3.96 Br |m| 0.00 to 0.12 Ag +0.00

U-ramping in r²SCAN+U, polymorph S147
share of U  E (eV)        gap (eV)
0           -97484.61437  0.543
0.1         -97484.43885  0.632
0.2         -97484.26635  0.727
0.4         -97483.93018  0.813
0.6         -97483.60561  0.901
0.8         -97483.29264  1.013
1           -97482.99173  0.978

The routes to the ground state at that U, polymorph S147. Each is named for its start, which the run is free to leave. The fillings tried have the nominal charge's count of electrons, or one within an electron of it. Where none of them beat the state that the search began with, an element's lowest filling is that state's
route                          E (eV)        gap (eV)  moments (μB)
lowest of all                  -97482.99173  0.977     Fe +3.96 Br |m| 0.00 to 0.12 Ag +0.00
each element's lowest filling  -97482.99173  0.978     Fe +3.96 Br |m| 0.00 to 0.12 Ag +0.00
Our code's search              -97482.99173  0.978     Fe +3.96 Br |m| 0.00 to 0.12 Ag +0.00
U-ramping                      -97482.99173  0.978     Fe +3.96 Br |m| 0.00 to 0.12 Ag +0.00

The state that goes on, after relaxation of the cell and atoms in r²SCAN+U+D4, polymorph S147
state      atoms  volume (Å³ an atom)  space group  E (eV)        gap (eV)  moments (μB)
filling 1  27     32.163               P1           -97485.50822  0.979     Fe +3.98 Br |m| 0.00 to 0.12 Ag +0.00

The primitive cell to which the supercells and wavevectors below refer, and its spins, polymorph S147
a =   9.8432  -0.0249   0.0046  (Å; length 9.843)
b =   1.8252   9.7114   0.0077  (Å; length 9.881)
c =   0.1626   4.4859   9.0833  (Å; length 10.132)
element  fractional position   moment (μB)
Fe       0.9473 0.8653 0.9147  +3.98

Collinear spin orders in r²SCAN+U, polymorph S147: the lowest 14 of 20, each against parallel spins in its own supercell (rows of the matrix on the primitive cell)
supercell    spins  above parallel (meV a primitive cell)  gap (eV)
101/010/002  ud     -0.166                                 1.02
100/010/002  ud     -0.137                                 1.02
101/011/002  ud     -0.132                                 1.02
100/011/002  ud     -0.118                                 1.01
102/010/003  uud    -0.112                                 1.00
101/010/003  uud    -0.111                                 1.00
102/012/003  uud    -0.109                                 1.00
102/011/003  uud    -0.108                                 1.00
101/011/003  uud    -0.108                                 1.00
100/011/003  uud    -0.096                                 1.00
100/010/003  uud    -0.093                                 1.00
101/012/003  uud    -0.091                                 1.00
100/012/003  uud    -0.079                                 1.00
110/020/001  ud     -0.050                                 0.99

The order that is called the lowest from here on, polymorph S147
ud in 101/010/002

Heisenberg fit, E = −Σ J s·s′ over pairs of unit spins within 15.75 Å, polymorph S147: 20 orders, rms energy 0.095 meV, rms miss of an order that is left out 0.006 meV
pair   distance (Å)  pairs a cell  J (meV)  error (meV)
Fe–Fe  9.84–9.84     1             -0.013   0.001
Fe–Fe  9.88–9.88     1             -0.000   0.001
Fe–Fe  10.13–10.13   1             -0.054   0.001
Fe–Fe  10.60–10.60   1             -0.012   0.001
Fe–Fe  12.61–12.61   1             0.001    0.001
Fe–Fe  13.30–13.30   1             -0.000   0.001
Fe–Fe  14.02–14.02   1             0.002    0.001
Fe–Fe  14.23–14.23   1             -0.003   0.001
Fe–Fe  15.17–15.17   1             -0.005   0.001
Fe–Fe  15.55–15.55   1             -0.001   0.001
